# Inelastic neutron scattering: Sn5PbCO4, polymorph S105

The nominal charges in Sn5PbCO4 are Sn +2, Pb +2, C -4 and O -2.

Inelastic neutron scattering of polymorph S105: peaks of a powder's coherent one-phonon spectrum at 20 K, from the learned potential's phonons, averaged over Q from 2 to 10 1/Å
A peak is a bin, 1.30 meV wide, that stands over three combined standard errors above the dip between it and any higher one. The search starts after the first bin that lies wholly above 0.1 THz, and at most the ten highest are listed. The spectrum is highest at 1.9 meV, with S = 0.4510 ±0.0124, but that bin doesn't pass this test, so the table omits it.
| Energy (meV) | THz | S (fm² per meV and atom) | Standard error of S over ten batches of directions |
| --- | --- | --- | --- |
| 11.0 | 2.66 | 0.1606 | ±0.0014 |
| 25.3 | 6.11 | 0.0421 | ±0.0007 |
| 27.9 | 6.73 | 0.0382 | ±0.0008 |
| 30.4 | 7.36 | 0.0471 | ±0.0008 |
| 33.0 | 7.99 | 0.0395 | ±0.0007 |
| 36.9 | 8.93 | 0.0427 | ±0.0005 |
| 47.3 | 11.43 | 0.0162 | ±0.0005 |
| 68.0 | 16.45 | 0.0136 | ±0.0002 |
| 100.4 | 24.28 | 0.0125 | ±0.0003 |
| 103.0 | 24.90 | 0.0236 | ±0.0004 |

Limits and warnings
The bars cover the sampling alone. Incoherent scattering, absorption, scattering by several phonons and the modes' widths are left out, as is which Q and E an instrument can reach.
For these phonons DFT's structure of S105 was relaxed afresh in the learned potential, which changed it by −0.7% in volume and up to 0.31 Å in an atom's place. The phonons are those of the result, which can differ from the search's structure too.
With the force constants interpolated between the supercell's own wave vectors, S105 has imaginary modes down to 0.11i THz, which are left out of any sum that meets them. At q = (−1/8, 1/16, 1/8) in the conventional cell's reciprocal axes, interpolation gives 0.11i THz, and a supercell that holds that wave vector gives 0.14 THz. So that mode is an artefact of the interpolation.
In S105 53% of the rms force at 600 K isn't harmonic, so its values at that temperature and above are rough.
For Pb in S105 44% of the rms force isn't harmonic at 300 K, so that element's motion is rough from there.
No separate long-range electric term is added to the phonons, so the splitting of longitudinal from transverse optical modes is missing at Γ and rough near it.

Wall time and hardware
The phonons, the pair distributions and the neutron spectra together, in the learned potential, for S105 (44 atoms in the cell): 47 s on one H100 and 20 CPU cores, both shared with up to five other calculations.
